# A search for the first reaction for F1-1: Nb2V6SnO21

Its self-consistent runs, the preliminary ones and those for corrections included. Energies and band edges depend on the cutoff and k-points, and different programs and functionals share no zero
| Program | Functional | Cutoff (eV) | Cell | Å³/atom | k-points | Energy (eV) | Pressure (GPa) | Largest force (eV/Å) |
| --- | --- | --- | --- | --- | --- | --- | --- | --- |
| VASP | r2scan+rvv10 (spin) | 500 | Sn2O4 | 12.091 | 15 | −83.33456 |  | 0.0493 |
| VASP | r2scan+rvv10 | 600 | Sn2O4 | 12.034 | 12 | −83.33603 | −0.226 | 0.0032 |
| VASP | r2scan+rvv10 | 600 | Sn2O4 | 12.034 | 42 | −83.34061 | −0.148 | 0.0051 |
| VASP | r2scan+rvv10 (spin) | 500 | V2O4 | 9.779 | 15 | −70.80992 |  | 0.0015 |
| VASP | r2scan+rvv10 (spin) | 600 | V2O4 | 9.656 | 24 | −70.82915 | 0.282 | 0.0129 |
| VASP | r2scan+rvv10 | 500 | V2O4 | 9.656 | 36 | −70.33132 |  | 0.1467 |
| VASP | r2scan+rvv10 (spin) | 500 | V2O4 | 9.656 | 36 | −70.79242 |  | 0.0370 |
| VASP | r2scan+rvv10 (spin) | 500 | V2O4 | 9.656 | 36 | −70.51815 |  | 0.0458 |
| VASP | r2scan+rvv10 (spin) | 500 | V4O8 | 9.656 | 20 | −141.09201 |  | 0.5440 |
| VASP | r2scan+rvv10 (spin) | 500 | V4O8 | 9.656 | 28 | −141.24445 |  | 0.0790 |
| VASP | r2scan+rvv10 (spin) | 500 | V4O8 | 9.656 | 18 | −141.09711 |  | 0.5009 |
| VASP | r2scan+rvv10 (spin) | 500 | V2O4 | 9.656 | 36 | −70.79461 |  | 0.0437 |
| VASP | r2scan+rvv10 (spin) | 600 | V4O8 | 9.644 | 15 | −141.08275 | 0.143 | 0.0160 |
| VASP | r2scan+rvv10 (spin) | 600 | V2O4 | 9.656 | 90 | −70.82967 | 0.249 | 0.0399 |
| VASP | r2scan+rvv10 (spin) | 600 | V4O8 | 9.644 | 50 | −141.08180 | 0.193 | 0.0175 |
| VASP | r2scan+rvv10 (spin) | 600 | V4O8 | 9.704 | 15 | −141.38358 | 0.291 | 0.0305 |
| VASP | r2scan+rvv10 (spin) | 600 | V4O8 | 9.704 | 30 | −141.38592 | 0.295 | 0.0263 |
| VASP | r2scan+rvv10 (spin) | 500 | V4O10 | 18.057 | 10 | −154.86700 |  | 1.0012 |
| VASP | r2scan+rvv10 | 600 | V4O10 | 12.312 | 6 | −155.91016 | −0.062 | 0.0277 |
| VASP | r2scan+rvv10 | 600 | V4O10 | 12.323 | 8 | −155.91114 | −0.015 | 0.0072 |
| VASP | r2scan+rvv10 | 600 | V4O10 | 12.323 | 33 | −155.91135 | 0.028 | 0.0100 |
| VASP | r2scan+rvv10 (spin) | 500 | Nb2V2O10 | 13.698 | 8 | −179.35184 |  | 0.7982 |
| VASP | r2scan+rvv10 | 600 | Nb2V2O10 | 12.804 | 7 | −179.56826 | −0.214 | 0.0216 |
| VASP | r2scan+rvv10 | 600 | Nb2V2O10 | 12.804 | 26 | −179.57915 | −0.222 | 0.0315 |
| VASP | r2scan+rvv10 | 600 | O1H2 | 650.000 | 1 | −15.06425 | −0.002 | 0.0013 |
| VASP | r2scan+rvv10 | 600 | O1H2 | 650.000 | 1 | −15.06427 | −0.002 | 0.0012 |
| VASP | r2scan+rvv10 (spin) | 500 | H24O12 | 7.553 | 6 | −189.25167 |  | 0.1471 |
| VASP | r2scan+rvv10 | 600 | H24O12 | 7.623 | 6 | −189.36404 | 0.038 | 0.0118 |
| VASP | r2scan+rvv10 | 600 | H24O12 | 7.623 | 16 | −189.36405 | −0.232 | 0.0119 |
| VASP | r2scan+rvv10 (spin) | 500 | H24O12 | 7.799 | 6 | −189.14530 |  | 0.1302 |
| VASP | r2scan+rvv10 | 600 | H24O12 | 7.701 | 6 | −189.29032 | 0.011 | 0.0062 |
| VASP | r2scan+rvv10 | 600 | H24O12 | 7.701 | 18 | −189.29003 | −0.193 | 0.0065 |
| VASP | r2scan+rvv10 (spin) | 500 | H8O4 | 6.227 | 12 | −63.04217 |  | 0.1829 |
| VASP | r2scan+rvv10 | 600 | H8O4 | 6.064 | 12 | −63.09340 | 0.126 | 0.0226 |
| VASP | r2scan+rvv10 | 600 | H8O4 | 6.064 | 40 | −63.09294 | −0.169 | 0.0225 |
| VASP | r2scan+rvv10 (spin) | 500 | V6H6O18 | 11.416 | 9 | −280.53786 |  | 0.9338 |
| VASP | r2scan+rvv10 | 600 | V6H6O18 | 10.371 | 7 | −280.95375 | −0.021 | 0.0207 |
| VASP | r2scan+rvv10 | 600 | V6H6O18 | 10.371 | 26 | −280.95556 | −0.089 | 0.0236 |
| VASP | r2scan+rvv10 (spin) | 500 | V2H3O5 | 8.590 | 23 | −90.47640 |  | 0.5265 |
| VASP | r2scan+rvv10 (spin) | 600 | V2H3O5 | 8.484 | 23 | −90.53146 | 0.032 | 0.0316 |
| VASP | r2scan+rvv10 (spin) | 600 | V2H3O5 | 8.484 | 86 | −90.53183 | 0.014 | 0.0345 |
| VASP | r2scan+rvv10 | 500 | V2H3O5 | 8.484 | 40 | −89.09636 |  | 1.1771 |
| VASP | r2scan+rvv10 (spin) | 500 | V2H3O5 | 8.484 | 40 | −90.49369 |  | 0.0697 |
| VASP | r2scan+rvv10 (spin) | 500 | V2H3O5 | 8.484 | 40 | −90.22032 |  | 1.5140 |
| VASP | r2scan+rvv10 (spin) | 500 | V4H6O10 | 8.484 | 32 | −180.98683 |  | 0.4408 |
| VASP | r2scan+rvv10 (spin) | 500 | V2H3O5 | 8.484 | 40 | −90.49436 |  | 0.0697 |
| VASP | r2scan+rvv10 (spin) | 500 | V4H6O10 | 8.484 | 20 | −180.99108 |  | 0.0751 |
| VASP | r2scan+rvv10 (spin) | 500 | V4H6O10 | 8.484 | 31 | −180.98316 |  | 0.4378 |
| VASP | r2scan+rvv10 (spin) | 500 | V2H3O5 | 8.484 | 39 | −90.49579 |  | 0.0690 |
| VASP | r2scan+rvv10 (spin) | 500 | V4H6O10 | 8.484 | 32 | −180.45756 |  | 1.6267 |
| VASP | r2scan+rvv10 (spin) | 600 | V4H6O10 | 8.467 | 19 | −180.69448 | 0.097 | 0.0068 |
| VASP | r2scan+rvv10 (spin) | 600 | V4H6O10 | 8.454 | 19 | −181.09462 | 0.016 | 0.0227 |
| VASP | r2scan+rvv10 (spin) | 600 | V2H3O5 | 8.484 | 69 | −90.53190 | 0.009 | 0.0343 |
| VASP | r2scan+rvv10 (spin) | 500 | Sn12O24 | 12.013 | 6 | −499.65001 |  | 0.0406 |
| VASP | r2scan+rvv10 | 600 | Sn12O24 | 11.934 | 6 | −499.66321 | 0.078 | 0.0116 |
| VASP | r2scan+rvv10 | 600 | Sn12O24 | 11.934 | 18 | −499.67825 | 0.068 | 0.0100 |
| VASP | r2scan+rvv10 (spin) | 500 | V4O10 | 12.552 | 13 | −155.78586 |  | 0.9709 |
| VASP | r2scan+rvv10 | 600 | V4O10 | 12.291 | 8 | −155.91148 | 0.016 | 0.0025 |
| VASP | r2scan+rvv10 | 600 | V4O10 | 12.291 | 33 | −155.91138 | 0.074 | 0.0055 |
| VASP | r2scan+rvv10 (spin) | 500 | V4H2O10 | 11.816 | 12 | −163.89563 |  | 0.7873 |
| VASP | r2scan+rvv10 (spin) | 600 | V4H2O10 | 11.466 | 18 | −164.03343 | −0.012 | 0.0127 |
| VASP | r2scan+rvv10 | 500 | V4H2O10 | 11.466 | 28 | −163.35296 |  | 1.1832 |
| VASP | r2scan+rvv10 (spin) | 500 | V4H2O10 | 11.466 | 28 | −163.95819 |  | 0.1610 |
| VASP | r2scan+rvv10 (spin) | 500 | V4H2O10 | 11.466 | 28 | −163.82659 |  | 0.2782 |
| VASP | r2scan+rvv10 (spin) | 500 | V4H2O10 | 11.466 | 28 | −163.95821 |  | 0.1593 |
| VASP | r2scan+rvv10 (spin) | 500 | V8H4O20 | 11.466 | 26 | −327.65974 |  | 0.4179 |
| VASP | r2scan+rvv10 (spin) | 500 | V4H2O10 | 11.466 | 34 | −163.95639 |  | 0.1116 |
| VASP | r2scan+rvv10 (spin) | 600 | V8H4O20 | 11.470 | 10 | −328.11773 | 0.030 | 0.0189 |
| VASP | r2scan+rvv10 | 600 | V4H2O10 | 11.309 | 18 | −163.69149 | 0.076 | 0.0206 |
| VASP | r2scan+rvv10 (spin) | 600 | V4H2O10 | 11.466 | 85 | −164.03617 | −0.105 | 0.1129 |
| VASP | r2scan+rvv10 (spin) | 500 | V2O4 | 9.792 | 20 | −70.80802 |  | 0.0071 |
| VASP | r2scan+rvv10 (spin) | 600 | V2O4 | 9.671 | 35 | −70.82908 | −0.099 | 0.0090 |
| VASP | r2scan+rvv10 | 500 | V2O4 | 9.671 | 52 | −70.32612 |  | 0.0053 |
| VASP | r2scan+rvv10 (spin) | 500 | V2O4 | 9.671 | 52 | −70.78714 |  | 0.0175 |
| VASP | r2scan+rvv10 (spin) | 500 | V2O4 | 9.671 | 52 | −70.46719 |  | 0.0710 |
| VASP | r2scan+rvv10 (spin) | 500 | V4O8 | 9.671 | 30 | −141.09728 |  | 0.4043 |
| VASP | r2scan+rvv10 (spin) | 500 | V2O4 | 9.671 | 54 | −70.79001 |  | 0.0583 |
| VASP | r2scan+rvv10 (spin) | 500 | V4O8 | 9.671 | 40 | −141.23201 |  | 0.0450 |
| VASP | r2scan+rvv10 (spin) | 500 | V4O8 | 9.671 | 27 | −141.10812 |  | 0.3626 |
| VASP | r2scan+rvv10 (spin) | 500 | V2O4 | 9.671 | 54 | −70.79463 |  | 0.0489 |
| VASP | r2scan+rvv10 (spin) | 600 | V2O4 | 9.671 | 141 | −70.83120 | −0.156 | 0.0786 |
| VASP | r2scan+rvv10 (spin) | 500 | V4H6O12 | 9.710 | 9 | −194.45347 |  | 0.3712 |
| VASP | r2scan+rvv10 (spin) | 600 | V4H6O12 | 9.254 | 16 | −194.90775 | −0.075 | 0.0207 |
| VASP | r2scan+rvv10 (spin) | 600 | V4H6O12 | 9.254 | 42 | −194.90856 | −0.072 | 0.0183 |
| VASP | r2scan+rvv10 | 500 | V4H6O12 | 9.254 | 16 | −194.19245 |  | 0.4541 |
| VASP | r2scan+rvv10 (spin) | 500 | V4H6O12 | 9.254 | 16 | −194.79559 |  | 0.0485 |
| VASP | r2scan+rvv10 (spin) | 500 | V4H6O12 | 9.254 | 16 | −194.43567 |  | 0.4879 |
| VASP | r2scan+rvv10 (spin) | 500 | V4H6O12 | 9.254 | 16 | −194.40572 |  | 0.5517 |
| VASP | r2scan+rvv10 (spin) | 500 | V4H6O12 | 9.254 | 16 | −194.78675 |  | 0.0490 |
| VASP | r2scan+rvv10 (spin) | 600 | V4H6O12 | 9.254 | 34 | −194.90851 | −0.015 | 0.0181 |
| VASP | r2scan+rvv10 (spin) | 500 | V8Sn4O28 | 16.995 | 4 | −477.22082 |  | 0.3646 |
| VASP | r2scan+rvv10 | 600 | V8Sn4O28 | 16.665 | 2 | −477.44739 | 0.023 | 0.0099 |
| VASP | r2scan+rvv10 | 600 | V8Sn4O28 | 16.665 | 6 | −477.45004 | −0.057 | 0.0087 |
